# A pull to the peak of the stress for F1-1: Na4Tl2Zn12Ag3Hg3Au36

Its self-consistent runs, the preliminary ones and those for corrections included. Energies and band edges depend on the program, functional, cutoff and k-points
| Program | Functional | Cutoff (eV) | Cell | Å³/atom | k-points | Energy (eV) | Pressure (GPa) | Largest force (eV/Å) |
| --- | --- | --- | --- | --- | --- | --- | --- | --- |
| Our DFT code | r2scan+rvv10 | 500 | Na4Ag3Au36Hg3Zn12Tl2 | 17.063 | 23 | −606824.85295 | −0.003 | 0.0017 |
| Our DFT code | r2scan+rvv10 | 500 | Na4Ag3Au36Hg3Zn12Tl2 | 17.063 | 50 | −606824.85988 | 0.019 | 0.0213 |
| Our DFT code | r2scan+rvv10 | 500 | Na4Ag3Au36Hg3Zn12Tl2 | 17.137 | 42 | −606824.83287 | −0.468 | 0.0018 |
| Our DFT code | r2scan+rvv10 | 500 | Na4Ag3Au36Hg3Zn12Tl2 | 17.309 | 42 | −606824.76600 | −1.518 | 0.0006 |
| Our DFT code | r2scan+rvv10 | 500 | Na4Ag3Au36Hg3Zn12Tl2 | 17.309 | 42 | −606824.77415 | −1.517 | 0.0007 |
| Our DFT code | r2scan+rvv10 | 500 | Na4Ag3Au36Hg3Zn12Tl2 | 17.136 | 42 | −606824.82399 | −0.452 | 0.0004 |
| Our DFT code | r2scan+rvv10 | 500 | Na4Ag3Au36Hg3Zn12Tl2 | 17.136 | 42 | −606824.83258 | −0.397 | 0.0005 |
| Our DFT code | r2scan+rvv10 | 500 | Na4Ag3Au36Hg3Zn12Tl2 | 17.136 | 42 | −606824.81463 | −0.410 | 0.0005 |
| Our DFT code | r2scan+rvv10 | 500 | Na4Ag3Au36Hg3Zn12Tl2 | 17.087 | 42 | −606824.84192 | −0.108 | 0.0017 |
| Our DFT code | r2scan+rvv10 | 500 | Na4Ag3Au36Hg3Zn12Tl2 | 17.089 | 42 | −606824.84192 | −0.121 | 0.0024 |
| Our DFT code | r2scan+rvv10 | 500 | Na4Ag3Au36Hg3Zn12Tl2 | 17.147 | 42 | −606824.64179 | −0.211 | 0.0008 |
| Our DFT code | r2scan+rvv10 | 500 | Na4Ag3Au36Hg3Zn12Tl2 | 17.215 | 42 | −606824.65470 | −0.689 | 0.0023 |
| Our DFT code | r2scan+rvv10 | 500 | Na4Ag3Au36Hg3Zn12Tl2 | 17.198 | 42 | −606824.65602 | −0.576 | 0.0006 |
| Our DFT code | r2scan+rvv10 | 500 | Na4Ag3Au36Hg3Zn12Tl2 | 17.195 | 42 | −606824.65604 | −0.561 | 0.0014 |
| Our DFT code | r2scan+rvv10 | 500 | Na4Ag3Au36Hg3Zn12Tl2 | 17.304 | 42 | −606824.00842 | −0.561 | 0.0004 |
| Our DFT code | r2scan+rvv10 | 500 | Na4Ag3Au36Hg3Zn12Tl2 | 17.376 | 42 | −606824.05381 | −1.017 | 0.0013 |
| Our DFT code | r2scan+rvv10 | 500 | Na4Ag3Au36Hg3Zn12Tl2 | 17.379 | 42 | −606824.05507 | −1.043 | 0.0007 |
| Our DFT code | r2scan+rvv10 | 500 | Na4Ag3Au36Hg3Zn12Tl2 | 17.375 | 42 | −606824.05592 | −1.027 | 0.0010 |
| Our DFT code | r2scan+rvv10 | 500 | Na4Ag3Au36Hg3Zn12Tl2 | 17.524 | 42 | −606823.24095 | −0.893 | 0.0076 |
| Our DFT code | r2scan+rvv10 | 500 | Na4Ag3Au36Hg3Zn12Tl2 | 17.566 | 42 | −606823.26322 | −1.102 | 0.0009 |
| Our DFT code | r2scan+rvv10 | 500 | Na4Ag3Au36Hg3Zn12Tl2 | 17.573 | 42 | −606823.26774 | −1.175 | 0.0041 |
| Our DFT code | r2scan+rvv10 | 500 | Na4Ag3Au36Hg3Zn12Tl2 | 17.567 | 42 | −606823.26821 | −1.141 | 0.0066 |
| Our DFT code | r2scan+rvv10 | 500 | Na4Ag3Au36Hg3Zn12Tl2 | 17.715 | 42 | −606822.62824 | −0.879 | 0.0027 |
| Our DFT code | r2scan+rvv10 | 500 | Na4Ag3Au36Hg3Zn12Tl2 | 17.659 | 42 | −606823.11018 | −1.150 | 0.0058 |
| Our DFT code | r2scan+rvv10 | 500 | Na4Ag3Au36Hg3Zn12Tl2 | 17.557 | 42 | −606823.45318 | −0.882 | 0.0027 |
| Our DFT code | r2scan+rvv10 | 500 | Na4Ag3Au36Hg3Zn12Tl2 | 17.454 | 42 | −606823.68922 | −0.705 | 0.0020 |
| Our DFT code | r2scan+rvv10 | 500 | Na4Ag3Au36Hg3Zn12Tl2 | 17.325 | 42 | −606823.78944 | −0.107 | 0.0019 |
| Our DFT code | r2scan+rvv10 | 500 | Na4Ag3Au36Hg3Zn12Tl2 | 17.346 | 42 | −606823.80564 | −0.263 | 0.0037 |
| Our DFT code | r2scan+rvv10 | 500 | Na4Ag3Au36Hg3Zn12Tl2 | 17.328 | 42 | −606823.80962 | −0.177 | 0.0026 |
| Our DFT code | r2scan+rvv10 | 500 | Na4Ag3Au36Hg3Zn12Tl2 | 17.329 | 42 | −606823.80986 | −0.183 | 0.0033 |
| Our DFT code | r2scan+rvv10 | 500 | Na4Ag3Au36Hg3Zn12Tl2 | 17.329 | 42 | −606823.80980 | −0.186 | 0.0036 |
| Our DFT code | r2scan+rvv10 | 500 | Na4Ag3Au36Hg3Zn12Tl2 | 17.329 | 42 | −606823.80984 | −0.181 | 0.0036 |
| Our DFT code | r2scan+rvv10 | 500 | Na4Ag3Au36Hg3Zn12Tl2 | 17.477 | 42 | −606823.66725 | −1.174 | 0.0018 |
| Our DFT code | r2scan+rvv10 | 500 | Na4Ag3Au36Hg3Zn12Tl2 | 17.470 | 42 | −606823.66815 | −1.126 | 0.0089 |
| Our DFT code | r2scan+rvv10 | 500 | Na4Ag3Au36Hg3Zn12Tl2 | 17.647 | 42 | −606822.89871 | −1.318 | 0.0018 |
| Our DFT code | r2scan+rvv10 | 500 | Na4Ag3Au36Hg3Zn12Tl2 | 17.561 | 42 | −606823.13605 | −1.146 | 0.0041 |
| Our DFT code | r2scan+rvv10 | 500 | Na4Ag3Au36Hg3Zn12Tl2 | 17.404 | 42 | −606823.44104 | −0.808 | 0.0046 |
| Our DFT code | r2scan+rvv10 | 500 | Na4Ag3Au36Hg3Zn12Tl2 | 17.060 | 42 | −606823.45327 | 1.088 | 0.0058 |
| Our DFT code | r2scan+rvv10 | 500 | Na4Ag3Au36Hg3Zn12Tl2 | 17.154 | 42 | −606823.57780 | 0.474 | 0.0023 |
| Our DFT code | r2scan+rvv10 | 500 | Na4Ag3Au36Hg3Zn12Tl2 | 17.143 | 42 | −606823.58769 | 0.531 | 0.0057 |
| Our DFT code | r2scan+rvv10 | 500 | Na4Ag3Au36Hg3Zn12Tl2 | 17.124 | 42 | −606823.59099 | 0.657 | 0.0050 |
| Our DFT code | r2scan+rvv10 | 500 | Na4Ag3Au36Hg3Zn12Tl2 | 17.133 | 42 | −606823.59296 | 0.632 | 0.0043 |
| Our DFT code | r2scan+rvv10 | 500 | Na4Ag3Au36Hg3Zn12Tl2 | 17.143 | 42 | −606823.59405 | 0.583 | 0.0016 |
| Our DFT code | r2scan+rvv10 | 500 | Na4Ag3Au36Hg3Zn12Tl2 | 17.149 | 42 | −606823.59441 | 0.542 | 0.0032 |
| Our DFT code | r2scan+rvv10 | 500 | Na4Ag3Au36Hg3Zn12Tl2 | 17.520 | 42 | −606823.46733 | −1.166 | 0.0075 |
| Our DFT code | r2scan+rvv10 | 500 | Na4Ag3Au36Hg3Zn12Tl2 | 17.514 | 42 | −606823.46813 | −1.132 | 0.0092 |
| Our DFT code | r2scan+rvv10 | 500 | Na4Ag3Au36Hg3Zn12Tl2 | 17.611 | 42 | −606823.07533 | −1.124 | 0.0030 |
| Our DFT code | r2scan+rvv10 | 500 | Na4Ag3Au36Hg3Zn12Tl2 | 17.604 | 42 | −606823.07745 | −1.085 | 0.0056 |
| Our DFT code | r2scan+rvv10 | 500 | Na4Ag3Au36Hg3Zn12Tl2 | 17.590 | 42 | −606823.08557 | −1.170 | 0.0020 |
| Our DFT code | r2scan+rvv10 | 500 | Na4Ag3Au36Hg3Zn12Tl2 | 17.469 | 42 | −606823.17532 | −0.681 | 0.0033 |
| Our DFT code | r2scan+rvv10 | 500 | Na4Ag3Au36Hg3Zn12Tl2 | 17.287 | 42 | −606823.17940 | 0.095 | 0.0076 |
| Our DFT code | r2scan+rvv10 | 500 | Na4Ag3Au36Hg3Zn12Tl2 | 17.075 | 42 | −606823.06425 | 1.388 | 0.0066 |
| Our DFT code | r2scan+rvv10 | 500 | Na4Ag3Au36Hg3Zn12Tl2 | 17.220 | 42 | −606823.40313 | 0.280 | 0.0041 |
| Our DFT code | r2scan+rvv10 | 500 | Na4Ag3Au36Hg3Zn12Tl2 | 17.195 | 42 | −606823.48304 | 0.425 | 0.0022 |
| Our DFT code | r2scan+rvv10 | 500 | Na4Ag3Au36Hg3Zn12Tl2 | 17.187 | 42 | −606823.49613 | 0.479 | 0.0019 |
| Our DFT code | r2scan+rvv10 | 500 | Na4Ag3Au36Hg3Zn12Tl2 | 17.175 | 42 | −606823.50315 | 0.526 | 0.0031 |
| Our DFT code | r2scan+rvv10 | 500 | Na4Ag3Au36Hg3Zn12Tl2 | 17.165 | 42 | −606823.50412 | 0.579 | 0.0044 |
| Our DFT code | r2scan+rvv10 | 500 | Na4Ag3Au36Hg3Zn12Tl2 | 17.164 | 42 | −606823.50450 | 0.589 | 0.0027 |
| Our DFT code | r2scan+rvv10 | 500 | Na4Ag3Au36Hg3Zn12Tl2 | 17.169 | 42 | −606823.50434 | 0.564 | 0.0081 |
